# A search for the whole electrode reaction for S3: Sc5Sb2H21

Its self-consistent runs, the preliminary ones and those for corrections included. Energies and band edges depend on the cutoff and k-points, and different programs and functionals share no zero
| Program | Functional | Cutoff (eV) | Cell | Å³/atom | k-points | Energy (eV) | Pressure (GPa) | Largest force (eV/Å) |
| --- | --- | --- | --- | --- | --- | --- | --- | --- |
| VASP | r2scan+rvv10 (spin) | 500 | H2 | 11.780 | 30 | −6.81535 |  | 0.0908 |
| VASP | r2scan+rvv10 | 600 | H2 | 12.342 | 18 | −6.82594 | −0.005 | 0.0026 |
| VASP | r2scan+rvv10 | 600 | H2 | 92.855 | 18 | −6.81724 | 0.263 | 0.1969 |
| VASP | r2scan+rvv10 | 600 | H2 | 10.024 | 6 | −6.82727 | 0.051 | 0.0309 |
| VASP | r2scan+rvv10 | 600 | H2 | 13.000 | 22 | −6.82578 | −0.004 | 0.0021 |
| VASP | r2scan+rvv10 | 600 | H2 | 12.381 | 18 | −6.82589 | 0.002 | 0.0013 |
| VASP | r2scan+rvv10 | 600 | H2 | 12.381 | 75 | −6.82587 | −0.187 | 0.0012 |
| VASP | r2scan+rvv10 (spin) | 500 | Sc6H18 | 7.452 | 7 | −157.78281 |  | 0.0517 |
| VASP | r2scan+rvv10 | 600 | Sc6H18 | 7.340 | 7 | −157.91854 | −0.008 | 0.0097 |
| VASP | r2scan+rvv10 | 600 | Sc6H18 | 7.340 | 24 | −157.90860 | −0.092 | 0.0349 |
| VASP | r2scan+rvv10 | 600 | Sc6H18 | 7.340 | 42 | −157.91564 | −0.067 | 0.0222 |
| VASP | r2scan+rvv10 (spin) | 500 | Li1H1 | 8.104 | 20 | −8.42751 |  | 0.0000 |
| VASP | r2scan+rvv10 | 600 | Li1H1 | 8.014 | 16 | −8.43561 | 0.008 | 0.0000 |
| VASP | r2scan+rvv10 | 600 | Li1H1 | 8.014 | 56 | −8.43626 | −0.307 | 0.0000 |
| VASP | r2scan+rvv10 (spin) | 500 | Sc1H2 | 9.034 | 16 | −22.69545 |  | 0.0000 |
| VASP | r2scan+rvv10 | 600 | Sc1H2 | 8.919 | 20 | −22.72956 | 0.032 | 0.0000 |
| VASP | r2scan+rvv10 (spin) | 500 | Sc1H2 | 8.919 | 47 | −22.69999 |  | 0.0000 |
| VASP | r2scan+rvv10 | 500 | Sc1H2 | 8.919 | 47 | −22.69999 |  | 0.0000 |
| VASP | r2scan+rvv10 | 600 | Sc1H2 | 8.919 | 145 | −22.71566 | 0.146 | 0.0000 |
| VASP | r2scan+rvv10 (spin) | 500 | Li6Sb2 | 19.622 | 8 | −80.78822 |  | 0.0083 |
| VASP | r2scan+rvv10 | 600 | Li6Sb2 | 19.623 | 8 | −80.82006 | 0.003 | 0.0025 |
| VASP | r2scan+rvv10 | 600 | Li6Sb2 | 19.623 | 24 | −80.86803 | −0.197 | 0.0038 |
